# Local structure and the atoms' vibrations: Y2Si3Se3F30, polymorph S827

The nominal charges in Y2Si3Se3F30 are Y +3, Si +4, Se +4 and F -1.

Local structure and the atoms' vibrations of polymorph S827: near contacts, from the learned potential's harmonic phonons
| Pair | Contacts in the primitive cell | Mean length (Å) | Static variance (Å²) | Thermal σ² at 20 K (Å²) | At 300 K | Range of lengths (Å) | Range of σ² at 300 K |
| --- | --- | --- | --- | --- | --- | --- | --- |
| Si–F | 12 | 1.553 | 0.0000 | 0.0015 | 0.0015 | 1.549 to 1.559 | 0.0015 to 0.0016 |
| Se–F | 12 | 1.754 | 0.0080 | 0.0019 | 0.0023 | 1.673 to 1.937 | 0.0016 to 0.0042 |
| Y–F | 14 | 2.220 | 0.0023 | 0.0030 | 0.0050 | 2.152 to 2.312 | 0.0036 to 0.0078 |

The atoms' vibrations in S827, where β is the reduced partition function ratio for a nominal isotope one unit heavier than the element's mean mass
| Element | Kinetic energy at 300 K (meV) | Mean force constant (N/m) | 1000 ln β per mass unit at 300 K | At 600 K |
| --- | --- | --- | --- | --- |
| F | 49.63 | 193 | 20.99 | 5.89 |
| Si | 70.58 | 941 | 42.29 | 12.86 |
| Se | 47.38 | 615 | 4.16 | 1.14 |
| Y | 42.87 | 302 | 1.76 | 0.46 |

Limits and warnings
The motion is harmonic, so the peaks are symmetric. These values have no error bar of their own.
For these phonons DFT's structure of S827 was relaxed afresh in the learned potential, which changed it by 5.1% in volume and up to 0.24 Å in an atom's place. The phonons are those of the result, which can differ from the search's structure too.
With the force constants interpolated between the supercell's own wave vectors, S827 has imaginary modes down to 0.33i THz, which are left out of any sum that meets them. At q = (−1/7, 1/7, 1/7) in the conventional cell's reciprocal axes, interpolation gives 0.33i THz, and a supercell that holds that wave vector gives 0.39 THz. So that mode is an artefact of the interpolation. False softness tends to overstate the atoms' thermal motion, and makes other values that hang on the lowest modes less sure.
In S827 62% of the rms force at 300 K isn't harmonic, so its values at that temperature and above are rough.
No separate long-range electric term is added to the phonons, so the splitting of longitudinal from transverse optical modes is missing at Γ and rough near it.

Wall time and hardware
The phonons, the pair distributions and the neutron spectra together, in the learned potential, for S827 (38 atoms in the cell): 57 s on one H100 and 20 CPU cores, both shared with up to five other calculations.
